# A search under pressure: Cs8Na8LiGaCuAgCl20

DFT here is VASP in r²SCAN+rVV10.

S425 at 5 GPa, as DFT relaxed it:
P1; a 9.415, b 9.421, c 11.737, α 98.0, β 96.8, γ 111.1
Cs 0.641 0.586 0.395
Cs 0.946 0.891 0.626
Cs 0.394 0.836 0.382
Cs 0.696 0.143 0.614
Cs 0.141 0.087 0.387
Cs 0.453 0.399 0.628
Cs 0.888 0.329 0.383
Cs 0.198 0.641 0.616
Na 0.296 0.739 0.006
Na 0.459 0.148 0.149
Na 0.032 0.977 0.991
Na 0.388 0.065 0.844
Na 0.204 0.404 0.152
Na 0.794 0.242 0.008
Na 0.118 0.338 0.851
Na 0.545 0.492 0.989
Li 0.881 0.571 0.841
Ga 0.914 0.700 0.166
Cu 0.630 0.868 0.833
Ag 0.743 0.862 0.149
Cl 0.557 0.973 0.995
Cl 0.017 0.698 0.369
Cl 0.572 0.781 0.640
Cl 0.464 0.649 0.155
Cl 0.132 0.815 0.847
Cl 0.291 0.235 0.994
Cl 0.765 0.953 0.375
Cl 0.320 0.019 0.620
Cl 0.207 0.906 0.155
Cl 0.880 0.090 0.847
Cl 0.026 0.514 0.019
Cl 0.513 0.210 0.376
Cl 0.072 0.267 0.623
Cl 0.957 0.145 0.153
Cl 0.641 0.322 0.848
Cl 0.760 0.727 0.917
Cl 0.266 0.457 0.378
Cl 0.831 0.520 0.636
Cl 0.701 0.406 0.158
Cl 0.362 0.571 0.847
Cs has 8 Cl at 3.21–3.56 Å; Na has 5 or 6 Cl at 2.55–2.82 Å; Li has 5 Cl at 2.31–2.63 Å; Ga has 4 Cl at 2.48–2.84 Å; Cu has 4 Cl at 2.23–2.50 Å; Ag has 5 Cl at 2.64–2.91 Å.

VASP's OSZICAR for S425 at 5 GPa, and the stress from its OUTCAR, to which the script adds a correction for the finite basis (the Pulay stress):
       N       E                     dE             d eps       ncg     rms          rms(c)
DAV:   1    -0.472093096364E+03   -0.47209E+03   -0.12071E+01  5808   0.217E+01    0.746E+00
DAV:   2    -0.471800828749E+03    0.29227E+00   -0.48118E+00  6072   0.161E+01    0.487E+00
DAV:   3    -0.471740188985E+03    0.60640E-01   -0.90129E-01  7064   0.483E+00    0.316E+00
DAV:   4    -0.471717854889E+03    0.22334E-01   -0.12589E-01  6400   0.129E+00    0.211E+00
DAV:   5    -0.471710114122E+03    0.77408E-02   -0.53329E-02  6832   0.108E+00    0.153E+00
DAV:   6    -0.471706639934E+03    0.34742E-02   -0.17840E-02  6696   0.781E-01    0.133E+00
DAV:   7    -0.471704650084E+03    0.19899E-02   -0.19367E-02  6400   0.904E-01    0.135E+00
DAV:   8    -0.471704774033E+03   -0.12395E-03   -0.12669E-02  5864   0.737E-01    0.771E-01
DAV:   9    -0.471704724002E+03    0.50031E-04   -0.18464E-03  6560   0.104E-01    0.633E-01
DAV:  10    -0.471704554755E+03    0.16925E-03   -0.42370E-04  6312   0.965E-02    0.578E-01
DAV:  11    -0.471704431814E+03    0.12294E-03   -0.15772E-04  5920   0.575E-02    0.283E-01
DAV:  12    -0.471704385234E+03    0.46580E-04   -0.39815E-05  3992   0.522E-02    0.119E-01
DAV:  13    -0.471704361839E+03    0.23395E-04   -0.31898E-05  4360   0.189E-02    0.379E-02
DAV:  14    -0.471704352699E+03    0.91392E-05   -0.47041E-06  3512   0.218E-02
   1 F= -.47170435E+03 E0= -.47170435E+03  d E =-.171922E-20
  in kB      48.92310    48.91492    49.10866     0.00268     0.02710    -0.00301
  external pressure =       48.98 kB  Pullay stress =        0.00 kB

S469 at 5 GPa, as DFT relaxed it:
P1; a 9.424, b 9.436, c 12.304, α 68.2, β 82.6, γ 68.8
Cs 0.463 0.161 0.605
Cs 0.710 0.029 0.364
Cs 0.210 0.911 0.605
Cs 0.459 0.778 0.372
Cs 0.956 0.666 0.606
Cs 0.206 0.537 0.364
Cs 0.705 0.414 0.600
Cs 0.956 0.276 0.376
Na 0.330 0.268 0.141
Na 0.462 0.972 0.985
Na 0.095 0.029 0.144
Na 0.592 0.677 0.842
Na 0.200 0.723 0.999
Na 0.341 0.428 0.837
Na 0.956 0.474 0.983
Na 0.712 0.208 0.001
Li 0.589 0.525 0.145
Ga 0.042 0.138 0.822
Cu 0.834 0.710 0.164
Ag 0.873 0.962 0.840
Cl 0.580 0.412 0.350
Cl 0.591 0.172 0.836
Cl 0.585 0.782 0.614
Cl 0.564 0.025 0.144
Cl 0.937 0.914 0.065
Cl 0.330 0.157 0.369
Cl 0.335 0.920 0.834
Cl 0.333 0.534 0.612
Cl 0.345 0.767 0.141
Cl 0.713 0.713 0.012
Cl 0.083 0.907 0.368
Cl 0.080 0.679 0.837
Cl 0.090 0.290 0.617
Cl 0.085 0.500 0.144
Cl 0.465 0.475 0.000
Cl 0.829 0.656 0.356
Cl 0.827 0.421 0.833
Cl 0.834 0.032 0.616
Cl 0.831 0.281 0.143
Cl 0.196 0.224 0.959
Cs has 8 Cl at 3.21–3.49 Å; Na has 5 or 6 Cl at 2.54–2.93 Å; Li has 5 Cl at 2.36–2.60 Å; Ga has 4 Cl at 2.47–2.85 Å; Cu has 4 Cl at 2.22–2.53 Å; Ag has 4 Cl at 2.63–2.74 Å.

VASP's OSZICAR for S469 at 5 GPa, and the stress from its OUTCAR, to which the script adds a correction for the finite basis (the Pulay stress):
       N       E                     dE             d eps       ncg     rms          rms(c)
DAV:   1    -0.472057064448E+03   -0.47206E+03   -0.11860E+01  5816   0.216E+01    0.732E+00
DAV:   2    -0.471786130795E+03    0.27093E+00   -0.45328E+00  5984   0.153E+01    0.480E+00
DAV:   3    -0.471724342781E+03    0.61788E-01   -0.87664E-01  6872   0.488E+00    0.314E+00
DAV:   4    -0.471703308402E+03    0.21034E-01   -0.12902E-01  6640   0.139E+00    0.211E+00
DAV:   5    -0.471696111096E+03    0.71973E-02   -0.51430E-02  6496   0.120E+00    0.152E+00
DAV:   6    -0.471692560151E+03    0.35509E-02   -0.19992E-02  6848   0.827E-01    0.135E+00
DAV:   7    -0.471690427479E+03    0.21327E-02   -0.18143E-02  6608   0.921E-01    0.104E+00
DAV:   8    -0.471690910880E+03   -0.48340E-03   -0.10797E-02  5816   0.712E-01    0.768E-01
DAV:   9    -0.471690892422E+03    0.18458E-04   -0.16344E-03  6584   0.931E-02    0.697E-01
DAV:  10    -0.471690755593E+03    0.13683E-03   -0.31306E-04  6024   0.862E-02    0.628E-01
DAV:  11    -0.471690584184E+03    0.17141E-03   -0.12420E-04  5560   0.747E-02    0.229E-01
DAV:  12    -0.471690527301E+03    0.56883E-04   -0.11644E-04  5456   0.624E-02    0.787E-02
DAV:  13    -0.471690523627E+03    0.36741E-05   -0.12347E-05  3776   0.173E-02
   1 F= -.47169052E+03 E0= -.47169052E+03  d E =-.347350E-15
  in kB      48.92820    48.91997    48.94399     0.03408    -0.02566    -0.15399
  external pressure =       48.93 kB  Pullay stress =        0.00 kB

S227 at 5 GPa, as DFT relaxed it:
P1; a 9.450, b 9.484, c 11.735, α 96.7, β 97.8, γ 111.8
Cs 0.637 0.588 0.385
Cs 0.948 0.903 0.626
Cs 0.385 0.841 0.380
Cs 0.693 0.148 0.617
Cs 0.140 0.089 0.392
Cs 0.446 0.393 0.633
Cs 0.880 0.337 0.378
Cs 0.191 0.643 0.614
Na 0.701 0.907 0.151
Na 0.289 0.738 0.013
Na 0.437 0.166 0.140
Na 0.045 0.999 0.993
Na 0.797 0.245 0.010
Na 0.109 0.347 0.849
Na 0.951 0.655 0.150
Na 0.539 0.487 0.988
Li 0.349 0.013 0.838
Ga 0.254 0.365 0.170
Cu 0.879 0.588 0.823
Ag 0.628 0.823 0.837
Cl 0.530 0.994 0.988
Cl 0.008 0.716 0.378
Cl 0.568 0.768 0.618
Cl 0.467 0.657 0.155
Cl 0.105 0.791 0.851
Cl 0.295 0.208 0.924
Cl 0.760 0.963 0.379
Cl 0.330 0.019 0.644
Cl 0.201 0.913 0.153
Cl 0.873 0.087 0.849
Cl 0.081 0.479 0.056
Cl 0.505 0.213 0.375
Cl 0.069 0.276 0.622
Cl 0.954 0.145 0.159
Cl 0.697 0.376 0.853
Cl 0.792 0.748 0.996
Cl 0.253 0.468 0.377
Cl 0.820 0.526 0.618
Cl 0.696 0.407 0.151
Cl 0.368 0.586 0.849
Cs has 8 Cl at 3.20–3.58 Å; Na has 5 or 6 Cl at 2.59–2.84 Å; Li has 4 Cl at 2.26–2.52 Å; Ga has 4 Cl at 2.51–2.80 Å; Cu has 3 Cl at 2.21–2.35 Å; Ag has 5 Cl at 2.50–2.75 Å.

VASP's OSZICAR for S227 at 5 GPa, and the stress from its OUTCAR, to which the script adds a correction for the finite basis (the Pulay stress):
       N       E                     dE             d eps       ncg     rms          rms(c)
DAV:   1    -0.471791057659E+03   -0.47179E+03   -0.85289E+00  4600   0.102E+01    0.518E+00
DAV:   2    -0.471803528818E+03   -0.12471E-01   -0.90470E-01  6304   0.416E+00    0.392E+00
DAV:   3    -0.471778484643E+03    0.25044E-01   -0.12191E-01  5936   0.177E+00    0.244E+00
DAV:   4    -0.471771859065E+03    0.66256E-02   -0.83160E-02  6568   0.127E+00    0.135E+00
DAV:   5    -0.471769942055E+03    0.19170E-02   -0.38122E-02  6784   0.797E-01    0.167E+00
DAV:   6    -0.471770130181E+03   -0.18813E-03   -0.80539E-03  6872   0.164E-01    0.167E+00
DAV:   7    -0.471769258821E+03    0.87136E-03   -0.28524E-02  5736   0.875E-01    0.728E-01
DAV:   8    -0.471767534555E+03    0.17243E-02   -0.12878E-02  6096   0.524E-01    0.574E-01
DAV:   9    -0.471767558702E+03   -0.24146E-04   -0.16486E-03  6208   0.811E-02    0.480E-01
DAV:  10    -0.471767407748E+03    0.15095E-03   -0.34030E-04  5296   0.880E-02    0.257E-01
DAV:  11    -0.471767294310E+03    0.11344E-03   -0.12942E-04  5344   0.329E-02    0.188E-01
DAV:  12    -0.471767321861E+03   -0.27551E-04   -0.21563E-05  3584   0.239E-02    0.668E-02
DAV:  13    -0.471767304523E+03    0.17338E-04   -0.25350E-05  3528   0.227E-02    0.961E-02
DAV:  14    -0.471767316575E+03   -0.12052E-04   -0.16647E-05  3624   0.168E-02    0.435E-02
DAV:  15    -0.471767317221E+03   -0.64542E-06   -0.47202E-06  3056   0.109E-02
   1 F= -.47176732E+03 E0= -.47176732E+03  d E =-.453476E-22
  in kB      49.14508    49.08783    49.02407     0.00844    -0.01768     0.05851
  external pressure =       49.09 kB  Pullay stress =        0.00 kB

Cu at 5 GPa, as DFT relaxed it:
Fm-3m; a 3.525, b 3.525, c 3.525, α 90.0, β 90.0, γ 90.0
Cu 4b 0.500 0.000 0.000
Cu has 12 neighbours at 2.49 Å.

VASP's OSZICAR for Cu at 5 GPa, and the stress from its OUTCAR, to which the script adds a correction for the finite basis (the Pulay stress):
       N       E                     dE             d eps       ncg     rms          rms(c)
DAV:   1    -0.106141645150E+02   -0.10614E+02   -0.62075E-01  5992   0.831E+00    0.309E+00
DAV:   2    -0.105626483742E+02    0.51516E-01   -0.90332E-01  7272   0.104E+01    0.150E+00
DAV:   3    -0.105411953445E+02    0.21453E-01   -0.14417E-01  7220   0.390E+00    0.904E-02
DAV:   4    -0.105416367350E+02   -0.44139E-03   -0.14188E-03  7220   0.237E-01    0.389E-02
DAV:   5    -0.105416477171E+02   -0.10982E-04   -0.19045E-05  6520   0.540E-02    0.213E-02
DAV:   6    -0.105416418597E+02    0.58573E-05   -0.31759E-05  7180   0.484E-02    0.132E-03
DAV:   7    -0.105416421017E+02   -0.24197E-06   -0.40893E-07  6660   0.532E-03
   1 F= -.10541642E+02 E0= -.10540887E+02  d E =-.151018E-02
  in kB      37.85931    37.85931    37.85931    -0.00000    -0.00000    -0.00000
  external pressure =       37.86 kB  Pullay stress =        0.00 kB

Ag at 5 GPa, as DFT relaxed it:
Fm-3m; a 4.024, b 4.024, c 4.024, α 90.0, β 90.0, γ 90.0
Ag 4b 0.500 0.000 0.000
Ag has 12 neighbours at 2.85 Å.

VASP's OSZICAR for Ag at 5 GPa, and the stress from its OUTCAR, to which the script adds a correction for the finite basis (the Pulay stress):
       N       E                     dE             d eps       ncg     rms          rms(c)
DAV:   1    -0.187677423320E+02   -0.18768E+02   -0.31141E-01  8328   0.794E+00    0.945E-01
DAV:   2    -0.187543801540E+02    0.13362E-01   -0.16864E-02  7992   0.276E+00    0.452E-01
DAV:   3    -0.187540714975E+02    0.30866E-03   -0.11046E-03  6728   0.320E-01    0.221E-01
DAV:   4    -0.187536041590E+02    0.46734E-03   -0.42440E-04  7184   0.273E-01    0.174E-02
DAV:   5    -0.187536150697E+02   -0.10911E-04   -0.11056E-05  6976   0.252E-02    0.823E-03
DAV:   6    -0.187536161929E+02   -0.11232E-05   -0.64641E-07  6744   0.746E-03    0.198E-03
DAV:   7    -0.187536160318E+02    0.16117E-06   -0.14893E-07  5224   0.366E-03
   1 F= -.18753616E+02 E0= -.18753092E+02  d E =-.104737E-02
  in kB      40.14824    40.14824    40.14824    -0.00000     0.00000    -0.00000
  external pressure =       40.15 kB  Pullay stress =        0.00 kB

Cs2NaGaCl6 at 5 GPa, as DFT relaxed it:
Fm-3m; a 9.809, b 9.809, c 9.809, α 90.0, β 90.0, γ 90.0
Cs 8c 0.250 0.250 0.750
Na 4b 0.500 0.000 0.000
Ga 4a 0.000 0.000 0.000
Cl 24e 0.238 0.000 0.000
Cs has 12 Cl at 3.47 Å; Na has 6 Cl at 2.57 Å; Ga has 6 Cl at 2.33 Å.

VASP's OSZICAR for Cs2NaGaCl6 at 5 GPa, and the stress from its OUTCAR, to which the script adds a correction for the finite basis (the Pulay stress):
       N       E                     dE             d eps       ncg     rms          rms(c)
DAV:   1    -0.120597155981E+03   -0.12060E+03   -0.22524E+00  1104   0.107E+01    0.276E+00
DAV:   2    -0.120589970051E+03    0.71859E-02   -0.17587E-01  1392   0.440E+00    0.251E+00
DAV:   3    -0.120592394284E+03   -0.24242E-02   -0.16937E-02  1536   0.703E-01    0.201E+00
DAV:   4    -0.120592307380E+03    0.86904E-04   -0.72731E-03  1616   0.427E-01    0.719E-01
DAV:   5    -0.120591914620E+03    0.39276E-03   -0.10507E-03  1640   0.141E-01    0.426E-01
DAV:   6    -0.120591388076E+03    0.52654E-03   -0.35624E-04  1656   0.119E-01    0.101E-01
DAV:   7    -0.120591392360E+03   -0.42839E-05   -0.38717E-05  1424   0.497E-02    0.554E-02
DAV:   8    -0.120591404074E+03   -0.11714E-04   -0.55285E-06   880   0.147E-02    0.310E-02
DAV:   9    -0.120591390380E+03    0.13694E-04   -0.25610E-06   784   0.102E-02    0.681E-03
DAV:  10    -0.120591395148E+03   -0.47682E-05   -0.92165E-07   808   0.109E-02    0.295E-03
DAV:  11    -0.120591396947E+03   -0.17991E-05   -0.41720E-07   784   0.420E-03
   1 F= -.12059140E+03 E0= -.12059140E+03  d E =-.796219E-26
  in kB      49.16232    49.16232    49.16232     0.00000    -0.00000     0.00000
  external pressure =       49.16 kB  Pullay stress =        0.00 kB

CsCl at 5 GPa, as DFT relaxed it:
Pm-3m; a 3.878, b 3.878, c 3.878, α 90.0, β 90.0, γ 90.0
Cs 1b 0.500 0.500 0.500
Cl 1a 0.000 0.000 0.000
Cs has 8 Cl at 3.36 Å.

VASP's OSZICAR for CsCl at 5 GPa, and the stress from its OUTCAR, to which the script adds a correction for the finite basis (the Pulay stress):
       N       E                     dE             d eps       ncg     rms          rms(c)
DAV:   1    -0.365070992207E+02   -0.36507E+02   -0.45004E-01  1280   0.271E+00    0.152E+00
DAV:   2    -0.365076702882E+02   -0.57107E-03   -0.71456E-03  1760   0.440E-01    0.971E-01
DAV:   3    -0.365078812059E+02   -0.21092E-03   -0.16248E-03  1632   0.131E-01    0.256E-01
DAV:   4    -0.365079139207E+02   -0.32715E-04   -0.13262E-04  1520   0.440E-02    0.894E-02
DAV:   5    -0.365079217622E+02   -0.78415E-05   -0.90504E-06  1776   0.121E-02    0.275E-02
DAV:   6    -0.365079229974E+02   -0.12352E-05   -0.25024E-06  1536   0.448E-03    0.110E-02
DAV:   7    -0.365079234913E+02   -0.49386E-06   -0.28512E-07  1584   0.225E-03
   1 F= -.36507923E+02 E0= -.36507923E+02  d E =-.189836E-16
  in kB      49.69437    49.69437    49.69437    -0.00000    -0.00000    -0.00000
  external pressure =       49.69 kB  Pullay stress =        0.00 kB

LiCl at 5 GPa, as DFT relaxed it:
Fm-3m; a 4.904, b 4.904, c 4.904, α 90.0, β 90.0, γ 90.0
Li 4a 0.000 0.000 0.000
Cl 4b 0.500 0.000 0.000
Li has 6 Cl at 2.45 Å.

VASP's OSZICAR for LiCl at 5 GPa, and the stress from its OUTCAR, to which the script adds a correction for the finite basis (the Pulay stress):
       N       E                     dE             d eps       ncg     rms          rms(c)
DAV:   1    -0.139952979744E+02   -0.13995E+02   -0.29044E-01  1872   0.227E+00    0.116E+00
DAV:   2    -0.139909312275E+02    0.43667E-02   -0.19369E-02  2672   0.451E-01    0.747E-01
DAV:   3    -0.139917380286E+02   -0.80680E-03   -0.62538E-03  2256   0.206E-01    0.222E-01
DAV:   4    -0.139921240295E+02   -0.38600E-03   -0.31043E-04  2208   0.766E-02    0.117E-01
DAV:   5    -0.139924891862E+02   -0.36516E-03   -0.16867E-04  2080   0.748E-02    0.326E-02
DAV:   6    -0.139925835450E+02   -0.94359E-04   -0.16561E-05  2384   0.237E-02    0.120E-02
DAV:   7    -0.139925770594E+02    0.64856E-05   -0.45220E-07  2240   0.393E-03    0.253E-03
DAV:   8    -0.139925806911E+02   -0.36318E-05   -0.46183E-08  2240   0.131E-03    0.580E-04
DAV:   9    -0.139925815001E+02   -0.80897E-06   -0.28320E-09  1344   0.304E-04    0.241E-04
DAV:  10    -0.139925818922E+02   -0.39213E-06   -0.42586E-10  1152   0.111E-04
   1 F= -.13992582E+02 E0= -.13992582E+02  d E =-.527334E-40
  in kB      47.78692    47.78692    47.78692     0.00000     0.00000     0.00000
  external pressure =       47.79 kB  Pullay stress =        0.00 kB

NaCl at 5 GPa, as DFT relaxed it:
Fm-3m; a 5.326, b 5.326, c 5.326, α 90.0, β 90.0, γ 90.0
Na 4a 0.000 0.000 0.000
Cl 4b 0.500 0.000 0.000
Na has 6 Cl at 2.66 Å.

VASP's OSZICAR for NaCl at 5 GPa, and the stress from its OUTCAR, to which the script adds a correction for the finite basis (the Pulay stress):
       N       E                     dE             d eps       ncg     rms          rms(c)
DAV:   1    -0.132465767437E+02   -0.13247E+02   -0.30101E-01  2272   0.261E+00    0.783E-01
DAV:   2    -0.132452753568E+02    0.13014E-02   -0.74214E-03  2240   0.593E-01    0.496E-01
DAV:   3    -0.132447850327E+02    0.49032E-03   -0.19303E-03  2432   0.372E-01    0.500E-02
DAV:   4    -0.132446481147E+02    0.13692E-03   -0.18572E-04  2432   0.108E-01    0.254E-02
DAV:   5    -0.132445923043E+02    0.55810E-04   -0.55332E-06  2336   0.139E-02    0.411E-03
DAV:   6    -0.132445715977E+02    0.20707E-04   -0.75835E-07  2336   0.396E-03    0.174E-03
DAV:   7    -0.132445690109E+02    0.25867E-05   -0.22218E-08  1712   0.946E-04    0.161E-03
DAV:   8    -0.132445714792E+02   -0.24683E-05   -0.11244E-08  1120   0.352E-04    0.144E-04
DAV:   9    -0.132445715459E+02   -0.66634E-07   -0.49527E-10  1040   0.113E-04
   1 F= -.13244572E+02 E0= -.13244572E+02  d E =-.547788E-40
  in kB      50.37710    50.37710    50.37710    -0.00000     0.00000     0.00000
  external pressure =       50.38 kB  Pullay stress =        0.00 kB
